# Ordering by a cluster expansion and Monte Carlo: BaMgZnCd2O5

DFT here is VASP in r²SCAN+rVV10.

## The cells

The lattice of BaMgZnCd2O5 (F1), in its primitive cell (Å, degrees and fractional coordinates), with the shared sites' fillings Mg 0.25, Zn 0.25, Cd 0.5
P2_1/m; a 3.449, b 4.449, c 17.678, α 90.0, β 95.5, γ 90.0
Mg/Zn/Cd 0.681 0.750 0.372
Mg/Zn/Cd 0.220 0.250 0.451
O 0.218 0.750 0.446
O 0.684 0.250 0.377
Mg/Zn/Cd 0.780 0.750 0.549
Mg/Zn/Cd 0.319 0.250 0.628
O 0.316 0.750 0.623
O 0.782 0.250 0.554
Ba 0.877 0.750 0.747
Mg/Zn/Cd 0.435 0.250 0.867
O 0.438 0.750 0.872
O 0.377 0.250 0.747
Mg/Zn/Cd 0.973 0.750 0.944
Mg/Zn/Cd 0.027 0.250 0.056
O 0.030 0.750 0.064
O 0.970 0.250 0.936
Mg/Zn/Cd 0.565 0.750 0.133
Ba 0.123 0.250 0.253
O 0.623 0.750 0.253
O 0.562 0.250 0.128

The last line of VASP's OSZICAR on the fine mesh, in eV for the primitive cell
F1-1, 20 atoms: 1 F= -.25633892E+03 E0= -.25633892E+03  d E =-.402100E-17
F1-18, 40 atoms: 1 F= -.51262962E+03 E0= -.51262962E+03  d E =-.119980E-16
O3, 20 atoms: 1 F= -.25624029E+03 E0= -.25624029E+03  d E =-.203732E-25
F1-138, 40 atoms: 1 F= -.51214010E+03 E0= -.51214010E+03  d E =-.541365E-25
O5, 40 atoms: 1 F= -.51211364E+03 E0= -.51211364E+03  d E =-.382537E-17
O6, 40 atoms: 1 F= -.51202560E+03 E0= -.51202560E+03  d E =-.411075E-29
O7, 20 atoms: 1 F= -.25594020E+03 E0= -.25594020E+03  d E =-.274127E-25
O8, 20 atoms: 1 F= -.25591209E+03 E0= -.25591209E+03  d E =-.453837E-19
O9, 20 atoms: 1 F= -.25590266E+03 E0= -.25590266E+03  d E =-.313950E-12
O10, 20 atoms: 1 F= -.25586425E+03 E0= -.25586425E+03  d E =-.497443E-11
O11, 20 atoms: 1 F= -.25585881E+03 E0= -.25585881E+03  d E =-.117296E-17
F1-515, 40 atoms: 1 F= -.51169856E+03 E0= -.51169856E+03  d E =-.695411E-17
O13, 20 atoms: 1 F= -.25581846E+03 E0= -.25581846E+03  d E =-.377943E-17
O14, 20 atoms: 1 F= -.25581020E+03 E0= -.25581020E+03  d E =-.154296E-14
O15, 20 atoms: 1 F= -.25580545E+03 E0= -.25580545E+03  d E =-.207258E-24
O16, 20 atoms: 1 F= -.25577360E+03 E0= -.25577360E+03  d E =-.104199E-20
O17, 20 atoms: 1 F= -.25573749E+03 E0= -.25573749E+03  d E =-.568310E-25
F1-SQS, 40 atoms: 1 F= -.51146843E+03 E0= -.51146843E+03  d E =-.262769E-21
O19, 20 atoms: 1 F= -.25571510E+03 E0= -.25571510E+03  d E =-.143364E-15
O20, 20 atoms: 1 F= -.25570905E+03 E0= -.25570905E+03  d E =-.137746E-29
O21, 20 atoms: 1 F= -.25566147E+03 E0= -.25566147E+03  d E =-.456674E-28
O22, 20 atoms: 1 F= -.25564454E+03 E0= -.25564454E+03  d E =-.245196E-21
O23, 20 atoms: 1 F= -.25563351E+03 E0= -.25563351E+03  d E =-.128848E-11
O24, 20 atoms: 1 F= -.25562765E+03 E0= -.25562765E+03  d E =-.206062E-22
O25, 20 atoms: 1 F= -.25562307E+03 E0= -.25562307E+03  d E =-.335948E-25
O26, 20 atoms: 1 F= -.25546896E+03 E0= -.25546896E+03  d E =-.979969E-14
O27, 20 atoms: 1 F= -.25543731E+03 E0= -.25543731E+03  d E =-.158333E-20

Orderings in DFT, in meV per atom from the lowest. Those without an earlier name are named O with their rank
| Ordering | Atoms | Space group | Volume (Å³/atom) | Gap in r²SCAN+rVV10 (eV) | DFT | Predicted with it left out |
| --- | --- | --- | --- | --- | --- | --- |
| F1-1 | 20 | Cmc2_1 | 13.49 | 1.057 | 0.00 | 2.08 |
| F1-18 | 40 | P1 | 13.47 | 0.979 | 1.21 | 3.43 |
| O3 | 20 | P2_1/m | 13.47 | 0.596 | 4.93 | 4.93 |
| F1-138 | 40 | P1 | 13.51 | 0.664 | 13.44 | 11.34 |
| O5 | 40 | Cm | 13.52 | 1.053 | 14.10 | 12.80 |
| O6 | 40 | Pm | 13.53 | 0.799 | 16.31 | 13.66 |
| O7 | 20 | Amm2 | 13.89 | 1.369 | 19.94 | 23.09 |
| O8 | 20 | Amm2 | 13.54 | 0.599 | 21.34 | 23.03 |
| O9 | 20 | Pm | 13.90 | 0.810 | 21.81 | 29.96 |
| O10 | 20 | Amm2 | 13.54 | 0.555 | 23.73 | 26.35 |
| O11 | 20 | Amm2 | 13.54 | 0.630 | 24.01 | 22.13 |
| F1-515 | 40 | P1 | 13.90 | 1.290 | 24.48 | 27.79 |
| O13 | 20 | Pm | 13.57 | 0.564 | 26.02 | 27.22 |
| O14 | 20 | Amm2 | 13.55 | 0.727 | 26.44 | 22.31 |
| O15 | 20 | Pm | 13.55 | 0.834 | 26.67 | 25.24 |
| O16 | 20 | Amm2 | 13.53 | 0.772 | 28.27 | 28.07 |
| O17 | 20 | Cm | 13.59 | 1.140 | 30.07 | 36.06 |
| F1-SQS | 40 | P1 | 13.91 | 1.181 | 30.24 | 31.92 |
| O19 | 20 | Amm2 | 13.49 | 0.718 | 31.19 | 33.04 |
| O20 | 20 | Pm | 13.54 | 0.959 | 31.49 | 28.61 |
| O21 | 20 | Pm | 13.59 | 0.573 | 33.87 | 31.08 |
| O22 | 20 | Cm | 13.54 | 0.789 | 34.72 | 35.65 |
| O23 | 20 | Pm | 13.38 | 0.782 | 35.27 | 36.08 |
| O24 | 20 | Pm | 13.53 | 0.804 | 35.56 | 30.31 |
| O25 | 20 | Pm | 13.50 | 0.894 | 35.79 | 31.81 |
| O26 | 20 | Pm | 13.88 | 0.931 | 43.50 | 40.70 |
| O27 | 20 | Pm | 13.41 | 0.741 | 45.08 | 43.98 |

## The lowest new orderings as DFT relaxed them

O3: a 3.449, b 4.443, c 17.665, α 90.0, β 95.6, γ 90.0
Cd 0.680 0.500 0.359
Cd 0.226 0.000 0.452
O 0.225 0.500 0.449
O 0.682 0.000 0.362
Cd 0.774 0.500 0.548
Cd 0.321 0.000 0.641
O 0.318 0.500 0.638
O 0.776 0.000 0.551
Ba 0.881 0.500 0.764
Zn 0.439 0.000 0.881
O 0.444 0.500 0.890
O 0.383 0.000 0.768
Mg 0.972 0.500 0.947
Mg 0.028 0.000 0.053
O 0.031 0.500 0.059
O 0.969 0.000 0.941
Zn 0.561 0.500 0.119
Ba 0.119 0.000 0.236
O 0.617 0.500 0.232
O 0.556 0.000 0.111
Energy 4.93 meV per atom.

O5: a 3.474, b 8.982, c 17.995, α 104.5, β 95.5, γ 90.0
Zn 0.680 0.551 0.357
Cd 0.227 0.352 0.449
O 0.216 0.588 0.429
O 0.684 0.311 0.364
Cd 0.774 0.645 0.543
Cd 0.321 0.443 0.638
O 0.319 0.689 0.633
O 0.777 0.401 0.549
Ba 0.883 0.753 0.763
Zn 0.441 0.550 0.879
O 0.448 0.833 0.892
O 0.385 0.513 0.766
Zn 0.975 0.832 0.947
Cd 0.027 0.142 0.051
O 0.033 0.420 0.062
O 0.971 0.591 0.939
Mg 0.563 0.438 0.122
Ba 0.123 0.245 0.242
O 0.623 0.500 0.243
O 0.564 0.205 0.125
Cd 0.683 0.054 0.361
Cd 0.227 0.845 0.450
O 0.227 0.098 0.450
O 0.684 0.801 0.365
Cd 0.775 0.147 0.546
Cd 0.322 0.942 0.639
O 0.320 0.193 0.636
O 0.777 0.896 0.550
Ba 0.882 0.253 0.761
Mg 0.441 0.064 0.879
O 0.445 0.322 0.887
O 0.384 0.006 0.765
Mg 0.975 0.348 0.947
Mg 0.029 0.645 0.055
O 0.033 0.887 0.063
O 0.966 0.110 0.929
Zn 0.564 0.911 0.124
Ba 0.124 0.739 0.245
O 0.619 0.988 0.235
O 0.559 0.673 0.115
Energy 14.10 meV per atom.

O6: a 4.455, b 6.960, c 17.540, α 95.7, β 90.0, γ 90.0
Cd 0.500 0.839 0.362
Cd 0.000 0.618 0.457
O 0.500 0.619 0.455
O 0.000 0.839 0.366
Cd 0.500 0.896 0.552
Cd 0.000 0.659 0.641
O 0.500 0.659 0.636
O 0.000 0.912 0.563
Ba 0.500 0.940 0.756
Mg 0.000 0.721 0.879
O 0.500 0.723 0.884
O 0.000 0.692 0.766
Mg 0.500 0.984 0.941
Zn 0.000 0.522 0.047
O 0.500 0.534 0.053
O 0.000 0.985 0.935
Zn 0.500 0.782 0.119
Ba 0.000 0.562 0.237
O 0.500 0.811 0.234
O 0.000 0.779 0.112
Cd 0.500 0.345 0.367
Cd 0.000 0.114 0.458
O 0.500 0.108 0.450
O 0.000 0.347 0.370
Cd 0.500 0.382 0.552
Zn 0.000 0.162 0.643
O 0.500 0.161 0.639
O 0.000 0.369 0.563
Ba 0.500 0.440 0.759
Mg 0.000 0.219 0.877
O 0.500 0.220 0.884
O 0.000 0.190 0.758
Zn 0.500 0.488 0.941
Mg 0.000 0.004 0.048
O 0.500 0.995 0.052
O 0.000 0.483 0.933
Cd 0.500 0.281 0.117
Ba 0.000 0.062 0.242
O 0.500 0.312 0.243
O 0.000 0.275 0.105
Energy 16.31 meV per atom.

O7: a 3.524, b 4.493, c 17.551, α 90.0, β 90.0, γ 90.0
Mg 0.500 0.500 0.373
Zn 0.001 0.000 0.438
O 0.000 0.500 0.424
O 0.500 0.000 0.382
Cd 1.000 0.500 0.550
Cd 0.500 0.000 0.634
O 0.500 0.500 0.632
O 1.000 0.000 0.551
Ba 1.000 0.500 0.757
Mg 0.500 0.000 0.873
O 0.500 0.500 0.882
O 0.500 0.000 0.760
Zn 1.000 0.500 0.938
Cd 0.000 0.000 0.050
O 1.000 0.500 0.051
O 1.000 0.000 0.924
Cd 0.500 0.500 0.134
Ba 0.000 0.000 0.257
O 0.500 0.500 0.260
O 0.500 0.000 0.132
Energy 19.94 meV per atom.

O8: a 3.471, b 4.453, c 17.607, α 90.0, β 95.7, γ 90.0
Zn 0.683 0.500 0.367
Cd 0.225 0.000 0.452
O 0.217 0.500 0.436
O 0.684 0.000 0.369
Cd 0.772 0.500 0.544
Cd 0.320 0.000 0.640
O 0.316 0.500 0.631
O 0.775 0.000 0.551
Ba 0.880 0.500 0.760
Mg 0.441 0.000 0.880
O 0.443 0.500 0.882
O 0.383 0.000 0.765
Zn 0.973 0.500 0.941
Mg 0.025 0.000 0.050
O 0.025 0.500 0.051
O 0.969 0.000 0.936
Cd 0.564 0.500 0.129
Ba 0.125 0.000 0.253
O 0.626 0.500 0.255
O 0.556 0.000 0.113
Energy 21.34 meV per atom.

O9: a 3.506, b 4.494, c 17.646, α 90.0, β 90.0, γ 90.0
Zn 0.499 0.738 0.361
Zn 1.000 0.242 0.431
O 1.000 0.763 0.415
O 0.500 0.262 0.375
Cd 0.001 0.747 0.541
Cd 0.501 0.248 0.625
O 0.501 0.748 0.624
O 0.001 0.249 0.543
Ba 0.001 0.748 0.750
Cd 0.501 0.249 0.876
O 0.501 0.749 0.875
O 0.501 0.249 0.750
Cd 0.001 0.748 0.958
Mg 0.999 0.246 0.071
O 0.999 0.752 0.083
O 0.001 0.249 0.958
Mg 0.499 0.745 0.137
Ba 0.999 0.242 0.254
O 0.499 0.752 0.250
O 0.499 0.253 0.127
Energy 21.81 meV per atom.

O10: a 3.459, b 4.441, c 17.716, α 90.0, β 95.6, γ 90.0
Cd 0.680 0.500 0.362
Cd 0.228 0.000 0.457
O 0.225 0.500 0.451
O 0.684 0.000 0.369
Cd 0.775 0.500 0.549
Zn 0.318 0.000 0.634
O 0.317 0.500 0.632
O 0.783 0.000 0.565
Ba 0.875 0.500 0.748
Cd 0.437 0.000 0.871
O 0.444 0.500 0.886
O 0.374 0.000 0.745
Mg 0.975 0.500 0.949
Mg 0.028 0.000 0.059
O 0.030 0.500 0.063
O 0.976 0.000 0.949
Zn 0.560 0.500 0.122
Ba 0.119 0.000 0.240
O 0.617 0.500 0.236
O 0.557 0.000 0.117
Energy 23.73 meV per atom.

O11: a 3.471, b 4.451, c 17.610, α 90.0, β 95.7, γ 90.0
Zn 0.684 0.500 0.366
Cd 0.226 0.000 0.451
O 0.218 0.500 0.436
O 0.684 0.000 0.368
Cd 0.772 0.500 0.543
Cd 0.320 0.000 0.639
O 0.316 0.500 0.631
O 0.776 0.000 0.550
Ba 0.879 0.500 0.758
Mg 0.440 0.000 0.880
O 0.442 0.500 0.884
O 0.383 0.000 0.765
Mg 0.971 0.500 0.943
Zn 0.024 0.000 0.051
O 0.025 0.500 0.052
O 0.968 0.000 0.936
Cd 0.563 0.500 0.128
Ba 0.126 0.000 0.251
O 0.628 0.500 0.255
O 0.556 0.000 0.114
Energy 24.01 meV per atom.

O13: a 3.479, b 4.454, c 17.605, α 90.0, β 95.7, γ 90.0
Zn 0.676 0.749 0.356
Cd 0.220 0.249 0.444
O 0.212 0.749 0.428
O 0.680 0.249 0.363
Cd 0.766 0.749 0.535
Cd 0.314 0.249 0.629
O 0.311 0.749 0.626
O 0.771 0.249 0.543
Ba 0.880 0.749 0.755
Cd 0.441 0.249 0.880
O 0.447 0.749 0.893
O 0.388 0.249 0.754
Mg 0.980 0.749 0.958
Zn 0.033 0.249 0.067
O 0.035 0.749 0.072
O 0.979 0.249 0.956
Mg 0.564 0.749 0.129
Ba 0.122 0.249 0.247
O 0.621 0.749 0.244
O 0.561 0.249 0.124
Energy 26.02 meV per atom.

O14: a 3.459, b 4.462, c 17.640, α 90.0, β 95.6, γ 90.0
Mg 0.683 0.500 0.368
Cd 0.225 0.000 0.451
O 0.217 0.500 0.434
O 0.683 0.000 0.368
Cd 0.773 0.500 0.545
Cd 0.320 0.000 0.639
O 0.316 0.500 0.632
O 0.775 0.000 0.550
Ba 0.881 0.500 0.762
Zn 0.440 0.000 0.878
O 0.442 0.500 0.883
O 0.382 0.000 0.764
Zn 0.972 0.500 0.942
Mg 0.024 0.000 0.050
O 0.025 0.500 0.052
O 0.969 0.000 0.936
Cd 0.564 0.500 0.130
Ba 0.125 0.000 0.250
O 0.627 0.500 0.256
O 0.556 0.000 0.112
Energy 26.44 meV per atom.

O15: a 3.470, b 4.473, c 17.543, α 90.0, β 95.7, γ 90.0
Cd 0.679 0.500 0.360
Cd 0.226 0.000 0.456
O 0.224 0.500 0.450
O 0.683 0.000 0.368
Cd 0.775 0.500 0.549
Mg 0.317 0.000 0.633
O 0.317 0.500 0.633
O 0.784 0.000 0.566
Ba 0.877 0.500 0.751
Cd 0.438 0.000 0.872
O 0.446 0.500 0.887
O 0.374 0.000 0.745
Zn 0.978 0.500 0.951
Zn 0.027 0.000 0.058
O 0.031 0.500 0.065
O 0.976 0.000 0.948
Mg 0.558 0.500 0.120
Ba 0.119 0.000 0.240
O 0.616 0.500 0.235
O 0.557 0.000 0.117
Energy 26.67 meV per atom.

O16: a 3.457, b 4.457, c 17.651, α 90.0, β 95.6, γ 90.0
Mg 0.684 0.500 0.367
Cd 0.226 0.000 0.451
O 0.217 0.500 0.434
O 0.684 0.000 0.367
Cd 0.774 0.500 0.544
Cd 0.321 0.000 0.639
O 0.317 0.500 0.632
O 0.776 0.000 0.550
Ba 0.880 0.500 0.761
Zn 0.438 0.000 0.878
O 0.441 0.500 0.884
O 0.382 0.000 0.764
Mg 0.971 0.500 0.943
Zn 0.024 0.000 0.051
O 0.026 0.500 0.052
O 0.967 0.000 0.937
Cd 0.564 0.500 0.130
Ba 0.125 0.000 0.249
O 0.628 0.500 0.255
O 0.556 0.000 0.114
Energy 28.27 meV per atom.

O17: a 3.475, b 4.546, c 17.287, α 89.8, β 95.8, γ 90.0
Cd 0.683 0.752 0.364
Cd 0.231 0.251 0.460
O 0.227 0.751 0.454
O 0.687 0.252 0.373
Cd 0.777 0.751 0.554
Mg 0.319 0.259 0.638
O 0.318 0.742 0.638
O 0.785 0.249 0.571
Ba 0.878 0.760 0.757
Zn 0.433 0.267 0.866
O 0.444 0.710 0.888
O 0.376 0.240 0.752
Zn 0.971 0.761 0.942
Cd 0.022 0.259 0.044
O 0.030 0.754 0.061
O 0.959 0.205 0.918
Mg 0.561 0.758 0.122
Ba 0.122 0.255 0.243
O 0.619 0.753 0.237
O 0.561 0.252 0.123
Energy 30.07 meV per atom.

O19: a 3.401, b 4.447, c 17.920, α 90.0, β 95.4, γ 90.0
Cd 0.686 0.749 0.372
Cd 0.230 0.249 0.460
O 0.233 0.749 0.465
O 0.685 0.249 0.369
Mg 0.777 0.749 0.553
Cd 0.319 0.249 0.638
O 0.314 0.749 0.626
O 0.776 0.249 0.552
Ba 0.878 0.749 0.757
Zn 0.437 0.249 0.874
O 0.440 0.749 0.880
O 0.380 0.249 0.762
Mg 0.969 0.749 0.939
Zn 0.024 0.249 0.047
O 0.023 0.749 0.047
O 0.967 0.249 0.934
Cd 0.562 0.749 0.124
Ba 0.123 0.249 0.246
O 0.623 0.749 0.248
O 0.556 0.249 0.112
Energy 31.19 meV per atom.

O20: a 3.508, b 4.480, c 17.323, α 90.0, β 95.8, γ 90.0
Zn 0.678 0.749 0.360
Cd 0.224 0.249 0.449
O 0.214 0.749 0.431
O 0.683 0.250 0.368
Cd 0.771 0.749 0.540
Cd 0.318 0.249 0.637
O 0.316 0.749 0.630
O 0.775 0.249 0.549
Ba 0.880 0.749 0.759
Mg 0.440 0.249 0.878
O 0.445 0.748 0.889
O 0.383 0.249 0.763
Zn 0.974 0.749 0.947
Cd 0.026 0.249 0.053
O 0.033 0.749 0.066
O 0.964 0.247 0.927
Mg 0.565 0.749 0.130
Ba 0.125 0.249 0.251
O 0.622 0.749 0.246
O 0.565 0.249 0.130
Energy 31.49 meV per atom.

O21: a 3.442, b 4.444, c 17.815, α 90.0, β 94.3, γ 90.0
Cd 0.642 0.500 0.373
Cd 0.231 0.000 0.461
O 0.147 0.500 0.461
O 0.653 0.000 0.369
Zn 0.849 0.500 0.557
Cd 0.354 0.000 0.640
O 0.383 0.500 0.626
O 0.813 0.000 0.556
Ba 0.903 0.500 0.757
Mg 0.449 0.000 0.877
O 0.451 0.500 0.878
O 0.398 0.000 0.763
Zn 0.974 0.500 0.937
Mg 0.016 0.000 0.045
O 0.016 0.500 0.046
O 0.971 0.000 0.932
Cd 0.545 0.500 0.123
Ba 0.090 0.000 0.247
O 0.574 0.500 0.247
O 0.541 0.000 0.108
Energy 33.87 meV per atom.

## Every temperature

Canonical Monte Carlo (mchammer), cooling 16 boxes of 12×12×2 cells with 2304 shared sites, for about 69 kept sweeps at each temperature. Energies are from the lowest ordering in DFT, and ± is the standard error over the boxes. Vibrations are left out. The random limit has 36.43 meV per atom (its height over that ordering's fitted energy varies by ± 2.13 over refits), and an entropy of 0.4159 k per atom, from which the rest is integrated. Its error grows on cooling, and can take it below zero
| T (K) | Energy (meV/atom) | Heat capacity (k per shared site) | Entropy (k/atom) | Free energy (meV/atom) |
| --- | --- | --- | --- | --- |
| 40000 | 35.93 ± 0.03 | 0.001 ± 0.000 | 0.4158 | −1397.36 |
| 16000 | 34.85 ± 0.02 | 0.003 ± 0.000 | 0.4153 | −537.71 |
| 9000 | 33.38 ± 0.03 | 0.010 ± 0.001 | 0.4138 | −287.53 |
| 6000 | 31.69 ± 0.04 | 0.024 ± 0.002 | 0.4111 | −180.84 |
| 4000 | 29.24 ± 0.04 | 0.053 ± 0.003 | 0.4051 | −110.41 |
| 3000 | 26.50 ± 0.04 | 0.104 ± 0.007 | 0.3959 | −75.84 |
| 2400 | 23.82 ± 0.03 | 0.151 ± 0.008 | 0.3842 | −55.64 |
| 2000 | 21.11 ± 0.04 | 0.216 ± 0.012 | 0.3698 | −42.62 |
| 1700 | 18.32 ± 0.04 | 0.298 ± 0.016 | 0.3522 | −33.27 |
| 1450 | 15.31 ± 0.04 | 0.387 ± 0.016 | 0.3299 | −25.91 |
| 1354 | 13.95 ± 0.03 | 0.393 ± 0.013 | 0.3186 | −23.22 |
| 1302 | 13.25 ± 0.02 | 0.414 ± 0.017 | 0.3124 | −21.81 |
| 1250 | 12.45 ± 0.03 | 0.443 ± 0.017 | 0.3052 | −20.42 |
| 1200 | 11.61 ± 0.02 | 0.464 ± 0.024 | 0.2973 | −19.13 |
| 1145 | 10.75 ± 0.02 | 0.483 ± 0.015 | 0.2887 | −17.74 |
| 1093 | 9.84 ± 0.02 | 0.471 ± 0.024 | 0.2793 | −16.46 |
| 1050 | 9.06 ± 0.02 | 0.520 ± 0.014 | 0.2708 | −15.44 |
| 989 | 7.99 ± 0.01 | 0.467 ± 0.016 | 0.2586 | −14.05 |
| 937 | 7.09 ± 0.02 | 0.506 ± 0.024 | 0.2478 | −12.92 |
| 900 | 6.47 ± 0.02 | 0.488 ± 0.021 | 0.2399 | −12.14 |
| 833 | 5.35 ± 0.03 | 0.462 ± 0.030 | 0.2249 | −10.79 |
| 780 | 4.51 ± 0.03 | 0.400 ± 0.030 | 0.2128 | −9.79 |
| 680 | 3.16 ± 0.04 | 0.310 ± 0.032 | 0.1913 | −8.05 |
| 600 | 2.24 ± 0.03 | 0.222 ± 0.027 | 0.1745 | −6.78 |
| 520 | 1.52 ± 0.03 | 0.160 ± 0.020 | 0.1595 | −5.63 |
| 450 | 1.02 ± 0.03 | 0.122 ± 0.017 | 0.1475 | −4.70 |
| 390 | 0.71 ± 0.02 | 0.093 ± 0.013 | 0.1388 | −3.96 |
| 340 | 0.49 ± 0.02 | 0.060 ± 0.004 | 0.1317 | −3.37 |
| 300 | 0.35 ± 0.01 | 0.062 ± 0.006 | 0.1267 | −2.93 |
| 260 | 0.24 ± 0.01 | 0.070 ± 0.005 | 0.1221 | −2.50 |
| 225 | 0.11 ± 0.01 | 0.085 ± 0.007 | 0.1162 | −2.14 |
| 195 | 0.01 ± 0.01 | 0.074 ± 0.006 | 0.1104 | −1.84 |
| 170 | −0.07 ± 0.01 | 0.096 ± 0.005 | 0.1052 | −1.61 |
| 145 | −0.18 ± 0.01 | 0.101 ± 0.006 | 0.0969 | −1.39 |
| 125 | −0.29 ± 0.01 | 0.130 ± 0.013 | 0.0878 | −1.23 |
| 105 | −0.40 ± 0.01 | 0.149 ± 0.018 | 0.0765 | −1.09 |
| 90 | −0.51 ± 0.01 | 0.153 ± 0.020 | 0.0637 | −1.00 |
| 75 | −0.64 ± 0.01 | 0.171 ± 0.026 | 0.0449 | −0.93 |
| 62 | −0.74 ± 0.01 | 0.094 ± 0.013 | 0.0279 | −0.89 |
| 50 | −0.80 ± 0.01 | 0.082 ± 0.022 | 0.0148 | −0.86 |
| 40 | −0.83 ± 0.01 | 0.051 ± 0.015 | 0.0066 | −0.85 |

Order of Mg/Zn/Cd in those boxes. α is the Warren–Cowley parameter of a shell, with its number of neighbours: negative where unlike neighbours are commoner than by chance. The strongest wave's share of the occupations' variance, and the correlation beyond a quarter of the box along each axis (a root mean square), are near 0 without long-range order. Both leave out the order that comes from each element's preference for kinds of site, which the next table has, so they are also 0 in a crystal that is fully ordered in that way
| T (K) | α at 2.98 Å (0.5) | α at 3.13 Å (4.5) | α at 3.30 Å (1) | α at 3.45 Å (2) | α at 3.75 Å (1) | Strongest wave | Far along a | Far along b | Far along c |
| --- | --- | --- | --- | --- | --- | --- | --- | --- | --- |
| 40000 | 0.000 | 0.004 | 0.015 | −0.002 | −0.009 | 0.013 | 0.02 | 0.02 | 0.02 |
| 16000 | −0.010 | 0.011 | 0.022 | −0.002 | −0.026 | 0.013 | 0.02 | 0.02 | 0.02 |
| 9000 | −0.014 | 0.022 | 0.055 | 0.000 | −0.044 | 0.013 | 0.02 | 0.02 | 0.02 |
| 6000 | −0.024 | 0.036 | 0.082 | 0.002 | −0.067 | 0.013 | 0.02 | 0.02 | 0.02 |
| 4000 | −0.033 | 0.059 | 0.126 | 0.018 | −0.094 | 0.012 | 0.01 | 0.02 | 0.02 |
| 3000 | −0.040 | 0.091 | 0.185 | 0.037 | −0.105 | 0.012 | 0.02 | 0.02 | 0.02 |
| 2400 | −0.039 | 0.126 | 0.236 | 0.063 | −0.112 | 0.012 | 0.02 | 0.02 | 0.02 |
| 2000 | −0.030 | 0.167 | 0.301 | 0.102 | −0.115 | 0.011 | 0.01 | 0.01 | 0.02 |
| 1700 | −0.019 | 0.212 | 0.365 | 0.146 | −0.099 | 0.011 | 0.01 | 0.01 | 0.02 |
| 1450 | 0.005 | 0.269 | 0.440 | 0.205 | −0.070 | 0.011 | 0.01 | 0.01 | 0.01 |
| 1354 | 0.015 | 0.296 | 0.474 | 0.234 | −0.055 | 0.010 | 0.01 | 0.01 | 0.02 |
| 1302 | 0.023 | 0.310 | 0.492 | 0.249 | −0.046 | 0.010 | 0.01 | 0.01 | 0.01 |
| 1250 | 0.032 | 0.327 | 0.513 | 0.267 | −0.035 | 0.010 | 0.01 | 0.01 | 0.01 |
| 1200 | 0.042 | 0.346 | 0.539 | 0.288 | −0.022 | 0.010 | 0.01 | 0.01 | 0.01 |
| 1145 | 0.053 | 0.365 | 0.562 | 0.309 | −0.006 | 0.010 | 0.01 | 0.01 | 0.01 |
| 1093 | 0.065 | 0.386 | 0.588 | 0.334 | 0.007 | 0.010 | 0.01 | 0.01 | 0.01 |
| 1050 | 0.075 | 0.404 | 0.609 | 0.354 | 0.018 | 0.009 | 0.01 | 0.01 | 0.01 |
| 989 | 0.093 | 0.430 | 0.644 | 0.384 | 0.038 | 0.009 | 0.01 | 0.01 | 0.01 |
| 937 | 0.104 | 0.452 | 0.671 | 0.410 | 0.054 | 0.009 | 0.01 | 0.01 | 0.01 |
| 900 | 0.114 | 0.467 | 0.692 | 0.428 | 0.064 | 0.009 | 0.01 | 0.01 | 0.01 |
| 833 | 0.132 | 0.498 | 0.732 | 0.464 | 0.084 | 0.009 | 0.01 | 0.01 | 0.01 |
| 780 | 0.148 | 0.519 | 0.764 | 0.490 | 0.100 | 0.009 | 0.01 | 0.01 | 0.01 |
| 680 | 0.171 | 0.557 | 0.823 | 0.536 | 0.123 | 0.009 | 0.01 | 0.01 | 0.01 |
| 600 | 0.186 | 0.584 | 0.870 | 0.570 | 0.136 | 0.009 | 0.01 | 0.01 | 0.01 |
| 520 | 0.202 | 0.606 | 0.910 | 0.600 | 0.148 | 0.009 | 0.01 | 0.01 | 0.01 |
| 450 | 0.210 | 0.619 | 0.945 | 0.625 | 0.153 | 0.009 | 0.01 | 0.01 | 0.01 |
| 390 | 0.218 | 0.627 | 0.964 | 0.641 | 0.153 | 0.010 | 0.01 | 0.01 | 0.01 |
| 340 | 0.224 | 0.632 | 0.978 | 0.655 | 0.147 | 0.010 | 0.01 | 0.01 | 0.01 |
| 300 | 0.228 | 0.633 | 0.985 | 0.668 | 0.146 | 0.011 | 0.01 | 0.01 | 0.01 |
| 260 | 0.231 | 0.634 | 0.988 | 0.680 | 0.140 | 0.012 | 0.01 | 0.01 | 0.01 |
| 225 | 0.236 | 0.636 | 0.992 | 0.696 | 0.133 | 0.014 | 0.02 | 0.02 | 0.01 |
| 195 | 0.236 | 0.638 | 0.994 | 0.713 | 0.130 | 0.016 | 0.02 | 0.02 | 0.02 |
| 170 | 0.232 | 0.640 | 0.994 | 0.729 | 0.120 | 0.019 | 0.02 | 0.02 | 0.02 |
| 145 | 0.227 | 0.646 | 0.996 | 0.754 | 0.100 | 0.026 | 0.03 | 0.03 | 0.02 |
| 125 | 0.213 | 0.653 | 0.996 | 0.784 | 0.063 | 0.032 | 0.04 | 0.03 | 0.02 |
| 105 | 0.190 | 0.664 | 0.996 | 0.816 | 0.008 | 0.042 | 0.07 | 0.03 | 0.03 |
| 90 | 0.168 | 0.674 | 0.997 | 0.852 | −0.062 | 0.062 | 0.11 | 0.04 | 0.05 |
| 75 | 0.137 | 0.685 | 0.998 | 0.896 | −0.186 | 0.102 | 0.18 | 0.07 | 0.08 |
| 62 | 0.111 | 0.693 | 0.998 | 0.931 | −0.294 | 0.127 | 0.23 | 0.09 | 0.09 |
| 50 | 0.101 | 0.694 | 0.998 | 0.953 | −0.355 | 0.141 | 0.27 | 0.10 | 0.10 |
| 40 | 0.097 | 0.695 | 0.998 | 0.964 | −0.385 | 0.147 | 0.29 | 0.10 | 0.10 |

The three sizes side by side, as 6×4×1 / 6×6×2 / 12×12×2 cells, with about 2667 / 846 / 69 kept sweeps at each temperature. A larger box whose energy stays above a smaller one's may have fallen out of equilibrium, and its entropy is then too high
| T (K) | Energy (meV/atom) | Heat capacity (k per shared site) | Strongest wave of Mg/Zn/Cd |
| --- | --- | --- | --- |
| 40000 | 35.99 / 35.96 / 35.93 | 0.00 / 0.00 / 0.00 | 0.12 / 0.04 / 0.01 |
| 16000 | 34.88 / 34.86 / 34.85 | 0.00 / 0.00 / 0.00 | 0.12 / 0.04 / 0.01 |
| 9000 | 33.45 / 33.42 / 33.38 | 0.01 / 0.01 / 0.01 | 0.12 / 0.04 / 0.01 |
| 6000 | 31.77 / 31.75 / 31.69 | 0.03 / 0.02 / 0.02 | 0.12 / 0.04 / 0.01 |
| 4000 | 29.13 / 29.12 / 29.24 | 0.06 / 0.06 / 0.05 | 0.12 / 0.04 / 0.01 |
| 3000 | 26.49 / 26.52 / 26.50 | 0.10 / 0.11 / 0.10 | 0.12 / 0.04 / 0.01 |
| 2400 | 23.76 / 23.79 / 23.82 | 0.16 / 0.17 / 0.15 | 0.11 / 0.04 / 0.01 |
| 2000 | 21.05 / 21.07 / 21.11 | 0.23 / 0.23 / 0.22 | 0.11 / 0.04 / 0.01 |
| 1700 | 18.26 / 18.33 / 18.32 | 0.31 / 0.31 / 0.30 | 0.10 / 0.04 / 0.01 |
| 1450 | 15.23 / 15.33 / 15.31 | 0.39 / 0.38 / 0.39 | 0.10 / 0.04 / 0.01 |
| 1354 | 13.90 / 13.99 / 13.95 | 0.43 / 0.42 / 0.39 | 0.10 / 0.04 / 0.01 |
| 1302 | 13.09 / 13.20 / 13.25 | 0.45 / 0.44 / 0.41 | 0.09 / 0.04 / 0.01 |
| 1250 | 12.25 / 12.38 / 12.45 | 0.47 / 0.46 / 0.44 | 0.09 / 0.04 / 0.01 |
| 1200 | 11.48 / 11.59 / 11.61 | 0.49 / 0.47 / 0.46 | 0.09 / 0.03 / 0.01 |
| 1145 | 10.57 / 10.67 / 10.75 | 0.50 / 0.49 / 0.48 | 0.09 / 0.03 / 0.01 |
| 1093 | 9.68 / 9.77 / 9.84 | 0.52 / 0.49 / 0.47 | 0.09 / 0.03 / 0.01 |
| 1050 | 8.92 / 9.00 / 9.06 | 0.50 / 0.52 / 0.52 | 0.08 / 0.03 / 0.01 |
| 989 | 7.84 / 7.95 / 7.99 | 0.52 / 0.50 / 0.47 | 0.08 / 0.03 / 0.01 |
| 937 | 6.97 / 7.05 / 7.09 | 0.48 / 0.49 / 0.51 | 0.08 / 0.03 / 0.01 |
| 900 | 6.25 / 6.40 / 6.47 | 0.48 / 0.50 / 0.49 | 0.08 / 0.03 / 0.01 |
| 833 | 5.12 / 5.27 / 5.35 | 0.47 / 0.47 / 0.46 | 0.08 / 0.03 / 0.01 |
| 780 | 4.32 / 4.47 / 4.51 | 0.44 / 0.44 / 0.40 | 0.07 / 0.03 / 0.01 |
| 680 | 2.98 / 3.10 / 3.16 | 0.37 / 0.36 / 0.31 | 0.07 / 0.03 / 0.01 |
| 600 | 1.96 / 2.14 / 2.24 | 0.30 / 0.31 / 0.22 | 0.07 / 0.03 / 0.01 |
| 520 | 1.26 / 1.37 / 1.52 | 0.26 / 0.24 / 0.16 | 0.07 / 0.03 / 0.01 |
| 450 | 0.73 / 0.90 / 1.02 | 0.19 / 0.19 / 0.12 | 0.07 / 0.03 / 0.01 |
| 390 | 0.46 / 0.56 / 0.71 | 0.13 / 0.13 / 0.09 | 0.07 / 0.03 / 0.01 |
| 340 | 0.26 / 0.30 / 0.49 | 0.06 / 0.08 / 0.06 | 0.07 / 0.03 / 0.01 |
| 300 | 0.18 / 0.22 / 0.35 | 0.07 / 0.07 / 0.06 | 0.07 / 0.03 / 0.01 |
| 260 | 0.09 / 0.12 / 0.24 | 0.07 / 0.07 / 0.07 | 0.08 / 0.03 / 0.01 |
| 225 | 0.00 / 0.03 / 0.11 | 0.07 / 0.07 / 0.08 | 0.08 / 0.04 / 0.01 |
| 195 | −0.07 / −0.05 / 0.01 | 0.08 / 0.08 / 0.07 | 0.09 / 0.04 / 0.02 |
| 170 | −0.14 / −0.14 / −0.07 | 0.09 / 0.10 / 0.10 | 0.10 / 0.05 / 0.02 |
| 145 | −0.23 / −0.23 / −0.18 | 0.11 / 0.11 / 0.10 | 0.11 / 0.06 / 0.03 |
| 125 | −0.31 / −0.31 / −0.29 | 0.13 / 0.13 / 0.13 | 0.13 / 0.07 / 0.03 |
| 105 | −0.41 / −0.42 / −0.40 | 0.17 / 0.18 / 0.15 | 0.16 / 0.10 / 0.04 |
| 90 | −0.53 / −0.53 / −0.51 | 0.24 / 0.27 / 0.15 | 0.21 / 0.12 / 0.06 |
| 75 | −0.73 / −0.72 / −0.64 | 0.34 / 0.22 / 0.17 | 0.32 / 0.15 / 0.10 |
| 62 | −0.86 / −0.84 / −0.74 | 0.15 / 0.15 / 0.09 | 0.38 / 0.17 / 0.13 |
| 50 | −0.90 / −0.90 / −0.80 | 0.04 / 0.04 / 0.08 | 0.40 / 0.18 / 0.14 |
| 40 | −0.90 / −0.91 / −0.83 | 0.01 / 0.01 / 0.05 | 0.40 / 0.18 / 0.15 |
